# The study of a defect in HSE06 for S81: NaB4SbF16

Its self-consistent runs, the preliminary ones and those for corrections included. Energies and band edges depend on the cutoff and k-points, and different programs and functionals share no zero. A gap that is reported also takes in k-points off these meshes
| Program | Functional | Cutoff (eV) | Cell | Å³/atom | k-points | Energy (eV) | Band edges on its mesh (eV) | Pressure (GPa) | Largest force (eV/Å) |
| --- | --- | --- | --- | --- | --- | --- | --- | --- | --- |
| Our DFT code | r2scan+rvv10 | 500 | Na2Sb2B8F32 | 12.118 | 14 | −43160.16905 | −0.2773 6.1974 | −0.121 | 0.1552 |
| Our DFT code | r2scan+rvv10 | 500 | Na2Sb2B8F32 | 12.129 | 14 | −43160.17707 | −0.2670 6.1791 | 0.001 | 0.0010 |
| Our DFT code | r2scan+rvv10 | 500 | Na2Sb2B8F32 | 12.129 | 42 | −43160.17708 | −0.2615 6.1791 | 0.001 | 0.0010 |
| Our DFT code | r2scan (the frozen core as stored) | 500 | Na2Sb2B8F32 | 12.129 | 14 | −43177.26820 | −0.2703 6.1997 | 0.745 | 0.0545 |
| Our DFT code | r2scan (the frozen core as stored) | 500 | Na2Sb2B8F32 | 12.129 | 42 | −43177.26821 | −0.2651 6.1997 | 0.745 | 0.0545 |
| Our DFT code | r2scan (the frozen core as stored) | 500 | Na2Sb2B8F32 | 12.129 | 42 | −43177.26821 | −0.2651 6.1997 |  |  |
| Our DFT code | hse06 (the frozen core as stored) | 500 | Na2Sb2B8F32 | 12.129 | 7 | −43093.45365 | −0.9901 6.4687 |  |  |
| Our DFT code | r2scan (the frozen core as stored) | 500 | Na2Sb2B8F32 | 12.129 | 26 | −43177.26822 | −0.2651 6.1997 | 0.745 | 0.0545 |
| VASP | r2scan | 420 | Na2Sb2B8F32 | 12.129 | 26 | −345.48484 |  | −4.827 | 0.2227 |
| VASP | r2scan+rvv10 | 420 | Na2Sb2B8F32 | 12.129 | 26 | −335.95067 |  | −5.585 | 0.2669 |
| Our DFT code | r2scan | 500 | Na2Sb2B8F32 | 12.129 | 14 | −43177.25870 | −0.2678 6.2011 | 0.785 | 0.0429 |
| Our DFT code | r2scan | 500 | Na2Sb2B8F32 | 12.129 | 42 | −43177.25871 | −0.2626 6.2011 | 0.785 | 0.0429 |
| Our DFT code | r2scan | 500 | Na2Sb2B8F32 | 12.129 | 14 | −43177.25870 | −0.2678 6.2011 |  |  |

Its other runs
| Program | Run | Functional | Cutoff or basis | Atoms | k-mesh | Charge | Energy (eV) | Levels round the gap (eV) |
| --- | --- | --- | --- | --- | --- | --- | --- | --- |
| VASP | supercell | pbesol | 420 eV | 88 | one point |  | −504.71472 | −2.054 −2.049 3.604 3.632 |
| VASP | supercell | pbesol | 420 eV | 87 | one point | +1 | −500.03425 | −2.012 −1.977 2.735 3.375 |
| VASP | supercell | pbesol | 420 eV | 87 | one point | +1 | −499.73405 | −1.981 −1.970 3.535 3.569 |
| VASP | supercell | pbesol | 420 eV | 87 | one point | +1 | −499.91389 | −2.011 −1.992 3.439 3.709 |
| VASP | supercell | pbesol | 420 eV | 87 | one point | -1 | −496.12651 | −1.983 2.688 3.382 3.477 |
| VASP | supercell | pbesol | 420 eV | 87 | one point |  | −498.50952 | −2.071 0.971 3.358 3.597; −2.144 −2.071 2.248 3.594 |
| VASP | supercell | pbesol | 420 eV | 87 | one point |  | −498.51161 | −2.139 0.898 3.393 3.567; −2.188 −2.138 2.188 3.565 |
| VASP | supercell | pbesol | 420 eV | 87 | one point |  | −498.50617 | −2.066 0.999 3.336 3.598; −2.131 −2.066 2.275 3.596 |
| VASP | supercell | r2scan+rvv10 | 420 eV | 88 | one point |  | −671.99579 | −2.622 −2.620 3.855 3.896 |
| VASP | supercell | r2scan+rvv10 | 420 eV | 87 | one point | +1 | −665.75573 | −2.506 −2.479 2.816 3.578 |
| VASP | supercell | r2scan+rvv10 | 420 eV | 87 | one point | -1 | −662.50309 | −2.564 2.391 3.675 3.778 |
| VASP | supercell | r2scan+rvv10 | 420 eV | 87 | one point |  | −664.72984 | −2.655 0.262 3.531 3.834; −2.728 −2.654 2.211 3.831 |
| VASP | supercell | pbesol | 420 eV | 88 | one point |  | −504.71012 | −2.066 −2.039 3.595 3.626 |
| VASP | supercell | hse06 | 420 eV | 87 | one point | +1 | −599.42324 | −3.261 −3.232 3.098 3.810 |
| VASP | supercell | hse06 | 420 eV | 88 | one point |  | −605.82975 | −3.383 −3.370 4.114 4.159 |
| VASP | supercell | hse06 | 420 eV | 87 | one point |  | −598.38741 | −3.409 −0.222 3.861 4.089; −3.491 −3.408 2.497 4.085 |
| VASP | supercell | hse06 | 420 eV | 87 | one point | -1 | −596.18717 | −3.429 1.952 3.930 4.033 |
